# A search for the voltage window for S9: TaTlRuO5

Its self-consistent runs, the preliminary ones and those for corrections included. Energies and band edges depend on the cutoff and k-points, and different programs and functionals share no zero
| Program | Functional | Cutoff (eV) | Cell | Å³/atom | k-points | Energy (eV) | Pressure (GPa) | Largest force (eV/Å) |
| --- | --- | --- | --- | --- | --- | --- | --- | --- |
| VASP | r2scan+rvv10 (spin) | 500 | Ru2O4 | 10.396 | 15 | −80.16348 |  | 0.1386 |
| VASP | r2scan+rvv10 | 600 | Ru2O4 | 10.327 | 24 | −80.19025 | −0.016 | 0.0177 |
| VASP | r2scan+rvv10 (spin) | 500 | Ru2O4 | 10.327 | 33 | −80.16431 |  | 0.0301 |
| VASP | r2scan+rvv10 | 500 | Ru2O4 | 10.327 | 33 | −80.16432 |  | 0.0307 |
| VASP | r2scan+rvv10 (spin) | 500 | Ru2O4 | 10.327 | 33 | −80.23112 |  | 0.1119 |
| VASP | r2scan+rvv10 (spin) | 500 | Ru4O8 | 10.327 | 18 | −160.34612 |  | 0.3555 |
| VASP | r2scan+rvv10 (spin) | 500 | Ru4O8 | 10.327 | 32 | −160.32042 |  | 0.1981 |
| VASP | r2scan+rvv10 (spin) | 500 | Ru4O8 | 10.327 | 17 | −160.34830 |  | 0.3839 |
| VASP | r2scan+rvv10 (spin) | 600 | Ru4O8 | 10.333 | 13 | −160.41012 | 0.019 | 0.0025 |
| VASP | r2scan+rvv10 (spin) | 600 | Ru4O8 | 10.324 | 13 | −160.40806 | −0.023 | 0.0008 |
| VASP | r2scan+rvv10 (spin) | 600 | Ru2O4 | 10.422 | 24 | −80.24957 | 0.023 | 0.0257 |
| VASP | r2scan+rvv10 (spin) | 600 | Ru2O4 | 10.422 | 84 | −80.25477 | −0.007 | 0.0274 |
| VASP | r2scan+rvv10 (spin) | 500 | Ta8Tl8O24 | 15.088 | 6 | −1065.60578 |  | 0.1362 |
| VASP | r2scan+rvv10 | 600 | Ta8Tl8O24 | 14.961 | 4 | −1065.70074 | 0.033 | 0.0146 |
| VASP | r2scan+rvv10 | 600 | Ta8Tl8O24 | 14.961 | 14 | −1065.68784 | 0.064 | 0.0097 |
| VASP | r2scan+rvv10 (spin) | 500 | Li12Ta4O16 | 9.302 | 8 | −431.77601 |  | 0.1068 |
| VASP | r2scan+rvv10 | 600 | Li12Ta4O16 | 9.189 | 6 | −431.85951 | 0.024 | 0.0208 |
| VASP | r2scan+rvv10 | 600 | Li12Ta4O16 | 9.189 | 25 | −431.86031 | 0.038 | 0.0220 |
| VASP | r2scan+rvv10 (spin) | 500 | Tl20Ta4O20 | 20.645 | 4 | −1437.42904 |  | 0.1958 |
| VASP | r2scan+rvv10 | 600 | Tl20Ta4O20 | 19.416 | 3 | −1437.75096 | 0.041 | 0.0061 |
| VASP | r2scan+rvv10 | 600 | Tl20Ta4O20 | 19.416 | 12 | −1437.76433 | −0.005 | 0.0384 |
| VASP | r2scan+rvv10 (spin) | 500 | Li18Ta6O24 | 9.390 | 6 | −647.60006 |  | 0.1360 |
| VASP | r2scan+rvv10 | 600 | Li18Ta6O24 | 9.177 | 4 | −647.76547 | 0.127 | 0.0282 |
| VASP | r2scan+rvv10 | 600 | Li18Ta6O24 | 9.177 | 20 | −647.76552 | 0.109 | 0.0291 |
